# Phonons of KCaBr3 in DFT: K16CaPb11Br32O4

Calculated with VASP (r²SCAN+rVV10) and phonopy.

## The displacements

| Run | Atom | Displacement (Å) | Energy above the undisplaced cell (meV) | Restoring force over displacement (eV/Å²) | Electronic steps |
| --- | --- | --- | --- | --- | --- |
| 1 | K 1 | 0.0000 −0.0165 −0.0113 | 0.26 | 1.310 | 10 |
| 2 | K 1 | −0.0147 0.0000 −0.0136 | 0.49 | 2.128 | 10 |
| 3 | Ca 9 | −0.0147 0.0000 −0.0136 | 0.99 | 4.934 | 10 |
| 4 | Ca 9 | 0.0147 0.0000 −0.0136 | 0.95 | 4.757 | 10 |
| 5 | Ca 9 | 0.0000 −0.0165 −0.0113 | 1.04 | 5.180 | 10 |
| 6 | Br 17 | −0.0147 0.0000 −0.0136 | 0.98 | 5.031 | 10 |
| 7 | Br 17 | 0.0147 0.0000 −0.0136 | 0.34 | 1.599 | 10 |
| 8 | Br 17 | 0.0000 −0.0165 −0.0113 | 0.67 | 2.230 | 10 |
| 9 | Br 33 | 0.0000 −0.0165 −0.0113 | 0.83 | 4.346 | 10 |
| 10 | Br 33 | −0.0147 0.0000 −0.0136 | 0.22 | 1.232 | 10 |
| 11 | K 1 | 0.0000 0.0165 0.0113 | 0.27 | 1.329 | 10 |
| 12 | K 1 | 0.0147 0.0000 0.0136 | 0.36 | 2.111 | 10 |
| 13 | Br 17 | 0.0147 0.0000 0.0136 | 1.02 | 4.974 | 10 |
| 14 | Br 17 | −0.0147 0.0000 0.0136 | 0.31 | 1.639 | 10 |
| 15 | Br 17 | 0.0000 0.0165 0.0113 | 0.22 | 2.223 | 10 |
| 16 | Br 33 | 0.0000 0.0165 0.0113 | 0.89 | 4.231 | 10 |
| 17 | Br 33 | 0.0147 0.0000 0.0136 | 0.27 | 1.226 | 10 |
| 18 | Ca 9 | 0.0147 0.0000 0.0136 | 0.99 | 4.937 | 10 |
| 19 | Ca 9 | −0.0147 0.0000 0.0136 | 0.95 | 4.756 | 10 |
| 20 | Ca 9 | 0.0000 0.0165 0.0113 | 1.04 | 5.187 | 10 |

## The run that the report quotes

```
DAV:   4    -0.560186985774E+03    0.77789E-02   -0.30544E-02   624   0.471E-01    0.471E-01
DAV:   5    -0.560187082761E+03   -0.96987E-04   -0.26168E-03   688   0.188E-01    0.185E-01
DAV:   6    -0.560187201021E+03   -0.11826E-03   -0.92110E-04   616   0.785E-02    0.886E-02
DAV:   7    -0.560187186733E+03    0.14288E-04   -0.11543E-04   592   0.448E-02    0.256E-02
DAV:   8    -0.560187178552E+03    0.81811E-05   -0.89232E-06   464   0.104E-02    0.416E-03
DAV:   9    -0.560187176509E+03    0.20431E-05   -0.18509E-06   304   0.571E-03    0.545E-03
DAV:  10    -0.560187177474E+03   -0.96467E-06   -0.70792E-07   304   0.692E-03
   1 F= -.56018718E+03 E0= -.56018718E+03  d E =-.165611E-16
```

```
  FREE ENERGIE OF THE ION-ELECTRON SYSTEM (eV)
  ---------------------------------------------------
  free  energy   TOTEN  =      -560.18717747 eV

  energy  without entropy=     -560.18717747  energy(sigma->0) =     -560.18717747
 POSITION                                       TOTAL-FORCE (eV/Angst)
 -----------------------------------------------------------------------------------
     -0.70042     -8.17162    -10.90075         0.004607     -0.001304      0.001488
     -0.70042     -8.17162    -18.32998         0.006583     -0.001391     -0.007931
      0.70042     -2.72387     -3.95771        -0.003716      0.001376      0.001713
      0.70042     -2.72387    -11.38695        -0.004401      0.000804     -0.000883
      4.70435     -2.72387     -7.18613        -0.002984      0.001332     -0.000613
     -3.30350     -2.72387     -7.18613        -0.005710      0.001291     -0.000304
      3.30350     -8.17162    -15.10156         0.004434     -0.001042      0.000250
     -4.70435     -8.17162    -15.10156         0.007145     -0.002394     -0.001121
     -4.00392      0.00000     -3.71462         0.000092     -0.000396      0.000089
      4.00392      0.00000     -3.71462        -0.000989     -0.000145      0.000437
      0.00000      0.00000     -0.00000        -0.002311     -0.038541     -0.013093
      0.00000      0.00000     -7.42923         0.000116      0.001012      0.000605
     -4.00392     -5.44774    -11.14385         0.001351      0.000296      0.000884
      4.00393     -5.44774    -11.14385        -0.001767     -0.000024      0.000792
      0.00000     -5.44774     -7.42923         0.001432     -0.021691      0.003601
      0.00000     -5.44774    -14.85846        -0.000333      0.001661      0.000130
      5.53745    -10.28478    -16.21646        -0.006236      0.011995     -0.003624
     -2.47040    -10.28478    -16.21646        -0.000437      0.013789      0.000297
      2.47040     -0.61070     -6.07123         0.000820     -0.014121     -0.000799
     -5.53745     -0.61070     -6.07123         0.005431     -0.017162      0.002336
     -1.53353     -0.61070    -12.50184        -0.001468     -0.015389      0.003040
     -1.53353     -0.61070     -5.07261         0.001826     -0.013597     -0.000522
      2.47040     -4.83704     -6.07123        -0.003413      0.008339     -0.001795
      2.47040     -4.83704    -13.50047         0.001965      0.012573      0.000181
      1.53353    -10.28478    -17.21508        -0.002230      0.013302      0.000190
      1.53353    -10.28478     -9.78585         0.002840      0.010111     -0.006583
     -2.47040     -6.05845     -8.78723         0.000515     -0.012703      0.002104
     -2.47040     -6.05845    -16.21646        -0.001560     -0.013146     -0.000508
      1.53353     -6.05845    -17.21508        -0.001071     -0.013939     -0.001174
      1.53353     -6.05845     -9.78585        -0.002078     -0.012681      0.001719
     -1.53353     -4.83704    -12.50184         0.000618      0.013188      0.000425
     -1.53353     -4.83704     -5.07261         0.005626      0.008697     -0.002913
      0.23650     -8.18814     -6.59349        -0.003218      0.089606      0.019610
      0.23650     -8.17162    -14.01146         0.001649      0.000044     -0.003488
     -0.23650     -2.72387     -8.27624        -0.001291     -0.004050      0.004145
     -0.23650     -2.72387    -15.70547        -0.002030     -0.005464      0.002095
     -4.24043     -2.72387    -10.29684        -0.001594     -0.001864     -0.003492
      3.76742     -2.72387    -10.29684        -0.001493     -0.001727     -0.003245
     -3.76742     -8.17162    -11.99085         0.000917      0.001675      0.002961
      4.24043     -8.17162    -11.99085         0.002366      0.001682      0.002994
 -----------------------------------------------------------------------------------
    total drift:                                0.000110     -0.000234      0.000410
```

## Frequencies at the wave vectors that the supercell holds, in THz

(0.500, 0.500, 0.500): 0.94 0.94 0.94 0.94 1.27 1.27 1.27 1.27 1.34 1.34 1.34 1.34 1.69 1.69 1.69 1.69 1.92 1.92 1.92 1.92 2.15 2.15 2.15 2.15 2.44 2.44 2.44 2.44 3.03 3.03 3.03 3.03 3.34 3.34 3.34 3.34 3.42 3.42 3.42 3.42 3.94 3.94 3.94 3.94 4.28 4.28 4.28 4.28 5.69 5.69 5.69 5.69 6.29 6.29 6.29 6.29 6.45 6.45 6.45 6.45
